# A swap for S32: TlAgAs3AuO9

Its self-consistent runs, the preliminary ones and those for corrections included. Energies and band edges depend on the cutoff and k-points, and different programs and functionals share no zero. A gap that is reported also takes in k-points off these meshes
| Program | Functional | Cutoff (eV) | Cell | Å³/atom | k-points | Energy (eV) | Band edges on its mesh (eV) | Pressure (GPa) | Largest force (eV/Å) |
| --- | --- | --- | --- | --- | --- | --- | --- | --- | --- |
| Our DFT code | r2scan+rvv10 | 500 | Tl2Ag2Au2As6O18 | 12.942 | 12 | −103830.01253 | 9.4869 11.1349 | −0.628 | 0.0905 |
| Our DFT code | r2scan+rvv10 | 500 | Tl2Ag2Au2As6O18 | 12.899 | 12 | −103830.01640 | 9.5404 11.2001 | 0.000 | 0.0096 |
| Our DFT code | r2scan+rvv10 | 500 | Tl2Ag2Au2As6O18 | 12.899 | 37 | −103830.01717 | 9.5340 11.2001 | 0.000 | 0.0090 |
| Our DFT code | r2scan+rvv10 | 500 | Tl8Au8Ag8As24O72 | 12.899 | 5 | −415319.91636 | 9.5094 11.1755 | −0.067 | 0.0037 |
| Our DFT code | r2scan+rvv10 (spin) | 500 | Tl8Au8Ag8As24O72 | 12.899 | 5 | −415319.91636 | 9.5094 11.1755 | −0.067 | 0.0038 |
| Our DFT code | r2scan+rvv10 | 500 | Ag8Tl8Au8As24O72 | 12.899 | 4 | −415319.67503 | 9.4608 11.3145 | 0.042 | 0.0083 |
| Our DFT code | r2scan+rvv10 (spin) | 500 | Ag8Tl8Au8As24O72 | 12.899 | 4 | −415319.67503 | 9.4608 11.3145 | 0.042 | 0.0083 |
| Our DFT code | r2scan+rvv10 | 500 | Tl2Ag2Au2As6O18 | 12.899 | 17 | −103830.01722 | 9.4779 11.2001 | −0.000 | 0.0090 |
| Our DFT code | r2scan+rvv10 | 500 | Tl2Ag2Au2As6O18 | 12.899 | 12 | −103830.01640 | 9.5404 11.2001 |  |  |
| Our DFT code | r2scan+rvv10 | 500 | Tl2Ag2Au2As6O18 | 12.899 | 13 | −103830.01712 | 9.4786 11.2001 | 0.000 | 0.0089 |
| Our DFT code | r2scan+rvv10 | 500 | Tl8Au8Ag8As24O72 | 12.899 | 8 | −415319.91674 | 9.5094 11.1755 | −0.067 | 0.0037 |
| Our DFT code | r2scan+rvv10 | 500 | Tl8Ag8Au8As24O72 | 12.899 | 5 | −415320.06814 | 9.4788 11.1998 | −0.009 | 0.0132 |
| Our DFT code | r2scan+rvv10 | 500 | Tl8Au8Ag8As24O72 | 12.899 | 5 | −415319.53630 | 9.4882 11.2699 | 0.381 | 0.0075 |
| Our DFT code | r2scan+rvv10 (spin) | 500 | Tl8Au8Ag8As24O72 | 12.899 | 5 | −415319.53630 | 9.4882 11.2699 | 0.381 | 0.0075 |
| Our DFT code | r2scan+rvv10 | 500 | Tl8Au8Ag8As24O72 | 12.899 | 5 | −415318.54837 | 9.5768 11.1510 | 0.607 | 0.0146 |
| Our DFT code | r2scan+rvv10 (spin) | 500 | Tl8Au8Ag8As24O72 | 12.899 | 5 | −415318.54837 | 9.5768 11.1510 | 0.607 | 0.0146 |
| Our DFT code | r2scan+rvv10 (spin) | 500 | Tl8Au8Ag8As24O72 | 12.899 | 5 | −415318.54837 | 9.5767 11.1510 | 0.607 | 0.0146 |
| Our DFT code | r2scan+rvv10 | 500 | Tl8Au8Ag8As24O72 | 12.899 | 8 | −415319.53648 | 9.4882 11.2699 | 0.381 | 0.0074 |
| Our DFT code | r2scan+rvv10 | 500 | Tl8Ag8Au8As24O72 | 12.899 | 5 | −415320.06822 | 9.4787 11.2001 | −0.008 | 0.0164 |
